# Searches of neighbouring compositions: TiBe2Se3O10

DFT here is VASP in r²SCAN+rVV10. “The potential” is a learned interatomic potential.

TiBe2Se4O12, as DFT relaxed it:
P-1; a 4.976, b 7.083, c 7.968, α 86.7, β 85.5, γ 75.1
Ti 1b 0.000 0.000 0.500
Be 2i 0.776 0.612 0.983
Se 2i 0.407 0.247 0.675
Se 2i 0.724 0.220 0.162
O 2i 0.104 0.614 0.937
O 2i 0.598 0.629 0.822
O 2i 0.395 0.232 0.887
O 2i 0.655 0.032 0.644
O 2i 0.180 0.771 0.639
O 2i 0.888 0.826 0.356
Ti has 6 O at 1.94–1.97 Å; Be has 4 O at 1.59–1.67 Å; Se has 3 O at 1.68–1.74 Å.

The relaxation of TiBe2Se4O12 on the coarser k-mesh, printed by the script:
step   energy/eV  volume/Å³  force/(eV/Å)  pressure/GPa  cycles
   1  -181.10414    269.541        0.7287         2.375      10
   2  -181.09814    264.166        0.7173         2.728      12
   3  -181.14708    271.102         0.041        -0.104      13
   4  -181.14607    270.075        0.0785        -0.052      10
   5  -181.14861     270.42        0.0138         0.035      11

VASP's OSZICAR for TiBe2Se4O12, on the final 5×4×3 k-mesh:
       N       E                     dE             d eps       ncg     rms          rms(c)
DAV:   1    -0.181161430123E+03   -0.18116E+03   -0.30054E+00  6560   0.178E+01    0.144E+00
DAV:   2    -0.181154165398E+03    0.72647E-02   -0.26375E-01  9304   0.651E+00    0.802E-01
DAV:   3    -0.181149752380E+03    0.44130E-02   -0.15060E-02  8872   0.187E+00    0.461E-01
DAV:   4    -0.181148623721E+03    0.11287E-02   -0.96897E-03  7776   0.543E-01    0.101E-01
DAV:   5    -0.181148669413E+03   -0.45692E-04   -0.88643E-04  9008   0.267E-01    0.430E-02
DAV:   6    -0.181148694830E+03   -0.25417E-04   -0.17330E-04  8296   0.778E-02    0.190E-02
DAV:   7    -0.181148715125E+03   -0.20295E-04   -0.15409E-05  5184   0.454E-02    0.665E-03
DAV:   8    -0.181148724690E+03   -0.95651E-05   -0.72061E-06  3720   0.337E-02    0.224E-03
DAV:   9    -0.181148727694E+03   -0.30046E-05   -0.32829E-06  3320   0.245E-02
   1 F= -.18114873E+03 E0= -.18114873E+03  d E =-.270261E-33

TiBe3Se4O13, as DFT relaxed it:
P1; a 6.595, b 6.881, c 6.974, α 99.3, β 116.0, γ 96.0
Ti 0.863 0.063 0.204
Be 0.661 0.586 0.984
Be 0.423 0.316 0.144
Be 0.162 0.761 0.124
Se 0.376 0.910 0.863
Se 0.344 0.262 0.543
Se 0.917 0.344 0.848
Se 0.658 0.707 0.420
O 0.079 0.953 0.194
O 0.793 0.182 0.942
O 0.058 0.292 0.432
O 0.628 0.816 0.965
O 0.189 0.761 0.901
O 0.815 0.915 0.410
O 0.506 0.106 0.097
O 0.435 0.354 0.378
O 0.467 0.464 0.752
O 0.935 0.566 0.029
O 0.396 0.761 0.340
O 0.614 0.526 0.182
O 0.185 0.307 0.935
Ti has 4 O at 1.70–2.01 Å, not counting longer bonds; Be has 4 O at 1.57–1.72 Å; Se has 3 O at 1.66–1.79 Å.

The relaxation of TiBe3Se4O13 on the coarser k-mesh, printed by the script:
step   energy/eV  volume/Å³  force/(eV/Å)  pressure/GPa  cycles
   1  -196.37513    275.222        0.8218         2.335      10
   2  -196.36134     269.75        0.8125         2.946      10
   3  -196.42956    276.134        0.0607        -0.055      12
   4  -196.43043    275.288        0.0303         0.041      11

VASP's OSZICAR for TiBe3Se4O13, on the final 4×4×4 k-mesh:
       N       E                     dE             d eps       ncg     rms          rms(c)
DAV:   1    -0.196659178212E+03   -0.19666E+03   -0.38754E+00  9384   0.232E+01    0.304E+00
DAV:   2    -0.196479559722E+03    0.17962E+00   -0.66350E-01 11248   0.137E+01    0.185E+00
DAV:   3    -0.196434228572E+03    0.45331E-01   -0.16327E-01 10812   0.540E+00    0.583E-01
DAV:   4    -0.196432305944E+03    0.19226E-02   -0.20489E-02 11334   0.121E+00    0.257E-01
DAV:   5    -0.196432198520E+03    0.10742E-03   -0.27726E-03 10504   0.419E-01    0.104E-01
DAV:   6    -0.196432235295E+03   -0.36775E-04   -0.53204E-04 11214   0.221E-01    0.258E-02
DAV:   7    -0.196432253030E+03   -0.17735E-04   -0.89311E-05  9834   0.802E-02    0.146E-02
DAV:   8    -0.196432261716E+03   -0.86859E-05   -0.63097E-06  4934   0.349E-02    0.512E-03
DAV:   9    -0.196432264302E+03   -0.25868E-05   -0.55021E-06  4576   0.293E-02
   1 F= -.19643226E+03 E0= -.19643226E+03  d E =-.397729E-14

The lowest of them:
P1; a 6.685, b 7.387, c 8.318, α 75.1, β 69.5, γ 80.5
Ti 0.578 0.643 0.353
Ti 0.268 0.506 0.845
Be 0.896 0.054 0.706
Be 0.578 0.323 0.216
Be 0.968 0.792 0.001
Se 0.240 0.037 0.365
Se 0.564 0.245 0.575
Se 0.760 0.675 0.684
Se 0.160 0.557 0.237
Se 0.958 0.162 0.021
O 0.738 0.706 0.479
O 0.421 0.519 0.236
O 0.065 0.675 0.848
O 0.751 0.325 0.026
O 0.477 0.127 0.302
O 0.505 0.637 0.816
O 0.195 0.409 0.100
O 0.763 0.901 0.683
O 0.420 0.459 0.602
O 0.700 0.351 0.358
O 0.754 0.723 0.153
O 0.158 0.271 0.855
O 0.322 0.803 0.410
O 0.739 0.249 0.675
O 0.151 0.768 0.103
O 0.920 0.011 0.908
O 0.133 0.081 0.566
Ti has 3 or 5 O at 1.69–2.01 Å, not counting longer bonds; Be has 4 O at 1.59–1.72 Å; Se has 3 O at 1.67–1.75 Å.

The lowest states of the two searches for TiBe3Se4O13, in the potential:
group  atoms  Å³/atom  meV/atom
P1        21    13.11       0.0
P1        21    14.77       9.7
P1        21    13.02      10.1
P1        42    13.50      14.4
P21       42    14.16      15.0
P1        42    13.08      15.8
P1        42    12.89      23.2
P1        42    13.68      24.3
P1        42    12.93      24.6
P1        42    13.62      26.2
P1        42    13.72      27.8
P1        42    13.03      28.3

The lowest of them:
P1; a 6.571, b 6.870, c 7.002, α 99.2, β 115.8, γ 96.1
Ti 0.864 0.062 0.203
Be 0.659 0.586 0.983
Be 0.423 0.317 0.146
Be 0.163 0.758 0.122
Se 0.377 0.912 0.867
Se 0.345 0.264 0.543
Se 0.918 0.344 0.852
Se 0.657 0.706 0.415
O 0.078 0.951 0.193
O 0.794 0.182 0.943
O 0.060 0.291 0.432
O 0.626 0.816 0.966
O 0.190 0.763 0.902
O 0.816 0.912 0.407
O 0.506 0.107 0.097
O 0.437 0.354 0.380
O 0.466 0.464 0.750
O 0.933 0.566 0.027
O 0.396 0.760 0.337
O 0.613 0.527 0.181
O 0.186 0.309 0.940
Ti has 4 O at 1.69–2.01 Å, not counting longer bonds; Be has 4 O at 1.58–1.72 Å; Se has 3 O at 1.65–1.77 Å.

The lowest states of the two searches for Ti2Be4Se5O18, in the potential:
group  atoms  Å³/atom  meV/atom
P1        58    13.02       0.0
P1        58    13.05       3.5
P1        58    12.99       9.9
P1        58    12.98      12.5
P1        58    12.98      13.9
P1        58    13.13      15.1
P1        58    13.47      19.1
P1        58    13.66      21.4
P1        29    13.24      25.1
P1        58    13.25      26.6
P1        58    13.69      26.7
P1        58    12.69      28.8

The lowest of them:
P1; a 5.334, b 10.740, c 13.206, α 87.7, β 88.4, γ 87.5
Ti 0.321 0.664 0.649
Ti 0.887 0.417 0.366
Ti 0.034 0.736 0.437
Ti 0.304 0.471 0.494
Be 0.407 0.243 0.437
Be 0.489 0.800 0.489
Be 0.194 0.997 0.385
Be 0.745 0.044 0.776
Be 0.619 0.282 0.094
Be 0.839 0.782 0.053
Be 0.032 0.611 0.194
Be 0.212 0.408 0.744
Se 0.248 0.841 0.207
Se 0.850 0.228 0.903
Se 0.794 0.821 0.687
Se 0.704 0.105 0.338
Se 0.363 0.176 0.650
Se 0.708 0.450 0.725
Se 0.548 0.538 0.156
Se 0.127 0.174 0.103
Se 0.179 0.650 0.902
Se 0.416 0.902 0.942
O 0.097 0.722 0.280
O 0.157 0.271 0.710
O 0.004 0.756 0.598
O 0.664 0.263 0.358
O 0.927 0.068 0.420
O 0.870 0.970 0.680
O 0.252 0.866 0.437
O 0.471 0.278 0.553
O 0.973 0.483 0.250
O 0.244 0.497 0.638
O 0.054 0.856 0.111
O 0.636 0.198 0.995
O 0.466 0.425 0.807
O 0.278 0.610 0.114
O 0.872 0.236 0.161
O 0.948 0.743 0.943
O 0.928 0.085 0.863
O 0.170 0.975 0.263
O 0.164 0.331 0.423
O 0.370 0.658 0.508
O 0.625 0.893 0.033
O 0.550 0.944 0.832
O 0.011 0.552 0.442
O 0.569 0.474 0.414
O 0.774 0.653 0.129
O 0.954 0.462 0.801
O 0.443 0.734 0.928
O 0.356 0.249 0.154
O 0.605 0.171 0.729
O 0.738 0.801 0.425
O 0.422 0.093 0.410
O 0.521 0.823 0.614
O 0.110 0.257 0.981
O 0.171 0.698 0.778
O 0.619 0.435 0.067
O 0.641 0.606 0.698
Ti has 3 to 6 O at 1.71–2.08 Å, not counting longer bonds; Be has 4 O at 1.55–1.73 Å; Se has 3 O at 1.65–1.81 Å; Ti–Ti contacts of 2.93–2.97 Å.

The lowest states of the two searches for TiBe2Se4O12, in the potential:
group  atoms  Å³/atom  meV/atom
P-1       19    14.19       0.0
P-1       19    14.20       0.0
P-1       19    14.31       3.3
P-1       19    14.32       3.3
P-1       19    13.70       5.6
P1        19    13.69       7.7
P1        19    13.68       7.7
P-1       19    14.33       8.6
P1        38    13.81      14.4
P-1       19    13.47      16.5
P1        38    14.54      17.5
P-1       19    13.87      21.8

The lowest of them:
P-1; a 4.957, b 7.098, c 7.959, α 86.4, β 85.6, γ 75.1
Ti 1b 0.000 0.000 0.500
Be 2i 0.776 0.613 0.986
Se 2i 0.407 0.246 0.673
Se 2i 0.727 0.221 0.160
O 2i 0.103 0.614 0.936
O 2i 0.595 0.631 0.826
O 2i 0.392 0.232 0.884
O 2i 0.656 0.034 0.644
O 2i 0.181 0.772 0.640
O 2i 0.886 0.826 0.360
Ti has 6 O at 1.93–1.96 Å; Be has 4 O at 1.59–1.66 Å; Se has 3 O at 1.67–1.72 Å.

The lowest states of the two searches for Ti2Be3Se4O15, in the potential:
group  atoms  Å³/atom  meV/atom
P1        48    12.26       0.0
P1        48    12.35       9.4
P1        48    12.30       9.8
P-1       48    12.22      10.1
P1        48    12.29      10.2
P1        48    13.27      11.7
P1        48    13.08      11.7
P1        48    13.12      13.0
P1        48    12.11      13.3
P1        48    13.10      14.6
P1        48    13.01      15.5
P1        48    12.80      15.6

The lowest of them:
P1; a 7.652, b 7.718, c 11.201, α 99.9, β 104.6, γ 107.4
Ti 0.200 0.470 0.942
Ti 0.492 0.834 0.061
Ti 0.502 0.172 0.952
Ti 0.774 0.826 0.942
Be 0.923 0.068 0.756
Be 0.753 0.278 0.250
Be 0.246 0.733 0.755
Be 0.097 0.950 0.259
Be 0.585 0.392 0.747
Be 0.431 0.614 0.262
Se 0.904 0.380 0.640
Se 0.775 0.972 0.365
Se 0.864 0.501 0.027
Se 0.230 0.038 0.641
Se 0.105 0.631 0.360
Se 0.160 0.108 0.049
Se 0.561 0.712 0.640
Se 0.457 0.311 0.367
O 0.324 0.312 0.942
O 0.315 0.993 0.026
O 0.683 0.325 0.372
O 0.005 0.013 0.641
O 0.986 0.009 0.895
O 0.643 0.281 0.108
O 0.984 0.307 0.780
O 0.683 0.029 0.220
O 0.688 0.944 0.706
O 0.983 0.399 0.286
O 0.625 0.973 0.951
O 0.664 0.710 0.042
O 0.002 0.014 0.366
O 0.338 0.684 0.640
O 0.311 0.671 0.886
O 0.002 0.969 0.109
O 0.305 0.968 0.779
O 0.058 0.729 0.235
O 0.013 0.614 0.691
O 0.325 0.078 0.297
O 0.952 0.655 0.949
O 0.011 0.376 0.024
O 0.338 0.663 0.374
O 0.678 0.344 0.638
O 0.662 0.341 0.883
O 0.353 0.652 0.117
O 0.631 0.629 0.776
O 0.401 0.396 0.240
O 0.352 0.272 0.692
O 0.667 0.738 0.318
Ti has 4 to 6 O at 1.71–2.09 Å, not counting longer bonds; Be has 4 O at 1.59–1.78 Å; Se has 3 O at 1.66–1.85 Å; Ti–Ti contacts of 2.82–2.85 Å.

The lowest states of the two searches for TiBe3Se5O15, in the potential:
group  atoms  Å³/atom  meV/atom
P1        48    14.29       0.0
P-1       48    13.61       1.4
P1        48    15.70       4.4
P1        24    14.72       6.4
P1        48    14.01       8.4
P-1       48    13.36      10.4
P1        48    14.61      10.5
P1        48    14.56      11.0
P-1       48    13.64      11.1
P1        24    14.12      11.3
P-1       48    12.96      11.4
P1        48    13.84      11.5

The lowest of them:
P1; a 6.685, b 10.395, c 10.561, α 86.9, β 73.7, γ 76.9
Ti 0.022 0.557 0.783
Ti 0.028 0.956 0.375
Be 0.830 0.783 0.219
Be 0.775 0.266 0.463
Be 0.106 0.740 0.569
Be 0.140 0.230 0.761
Be 0.545 0.721 0.886
Be 0.522 0.249 0.100
Se 0.364 0.865 0.694
Se 0.294 0.096 0.988
Se 0.042 0.324 0.193
Se 0.585 0.670 0.471
Se 0.879 0.828 0.942
Se 0.608 0.072 0.325
Se 0.317 0.388 0.555
Se 0.906 0.090 0.645
Se 0.680 0.408 0.868
Se 0.314 0.727 0.168
O 0.103 0.151 0.143
O 0.526 0.841 0.530
O 0.987 0.298 0.354
O 0.664 0.707 0.315
O 0.740 0.799 0.094
O 0.108 0.050 0.497
O 0.820 0.940 0.265
O 0.756 0.113 0.421
O 0.067 0.701 0.211
O 0.570 0.377 0.463
O 0.315 0.237 0.621
O 0.040 0.671 0.905
O 0.306 0.467 0.699
O 0.967 0.639 0.649
O 0.981 0.827 0.473
O 0.235 0.220 0.890
O 0.136 0.839 0.676
O 0.030 0.110 0.758
O 0.338 0.657 0.483
O 0.953 0.375 0.792
O 0.813 0.247 0.608
O 0.266 0.886 0.235
O 0.681 0.340 0.013
O 0.341 0.768 0.009
O 0.464 0.721 0.755
O 0.639 0.188 0.213
O 0.698 0.827 0.860
O 0.514 0.123 0.016
O 0.697 0.568 0.894
O 0.289 0.348 0.154
Ti has 3 O at 1.68–1.91 Å, not counting longer bonds; Be has 4 O at 1.58–1.72 Å; Se has 3 O at 1.64–1.83 Å.
